# Thermal expansion and heat capacity: BeXe5Cl12, polymorph S17

The nominal charges in BeXe5Cl12 are Be +2, Xe +2 and Cl -1.

The phonons here are calculated in the learned interatomic potential that was used for the structure search.

## Polymorph S17

The structure (P1, 36 atoms) was taken from DFT and relaxed again in the learned potential, since phonons need a structure at rest in the forces that are used. Its volume went from 35.543 to 36.634 Å³ per atom, a change of 3.1%, and the furthest that an atom moved within the cell was 0.987 Å. The conventional cell is then a = 5.183, b = 14.512 and c = 18.084 Å, with α = 100.9°, β = 90.8° and γ = 98.7°.

The force constants come from moving each of the 36 atoms of the primitive cell by ±0.02 Å along three axes, in a supercell of 1188 atoms whose shortest repeat is 37.0 Å. On a mesh of 16×6×4 wave vectors, which avoids Γ, the frequencies reach 21.61 THz and average 4.06 THz. The lowest is 0.06 THz, so none is imaginary.

The harmonic modes give the following.

| T (K) | Heat capacity at a fixed cell (J/(K mol of atoms)) | Vibrational entropy (J/(K mol of atoms)) |
| --- | --- | --- |
| 50 | 16.59 | 17.98 |
| 100 | 19.54 | 30.62 |
| 150 | 20.83 | 38.80 |
| 200 | 21.80 | 44.93 |
| 250 | 22.53 | 49.88 |
| 300 | 23.07 | 54.04 |
| 350 | 23.46 | 57.63 |
| 400 | 23.75 | 60.78 |
| 450 | 23.96 | 63.59 |
| 500 | 24.13 | 66.12 |
| 600 | 24.35 | 70.54 |
| 700 | 24.50 | 74.31 |
| 800 | 24.60 | 77.59 |
| 900 | 24.67 | 80.49 |
| 1000 | 24.72 | 83.09 |

As a test, six supercells were drawn from the harmonic phonons' own distribution of displacements, with zero-point motion. This is the rms force that the harmonic constants miss in them, as a share of the whole, at the first of 100, 300 and 600 K where it passes 40%. The test's supercell is smaller than the phonons', and has harmonic constants of its own. A large share need not shift an element's mean frequency much.

| T (K) | All atoms of S17 | Be | Cl | Xe |
| --- | --- | --- | --- | --- |
| 100 | 57% | 28% | 60% | 50% |

Polymorph S17's thermal expansion couldn't be calculated. To first order, warming to 300 K would strain it by 4.0% in the mean and 7.6% along one direction, and that theory is used only up to 1.7% and 3%. On the 16×6×4 mesh that gives the expansion, which can miss softer modes between its points, its lowest interpolated branch reaches 0.06 THz, and so soft a branch can make the strains from warming far too large. For these phonons DFT's structure of S17 was relaxed afresh in the learned potential, which changed it by 3.1% in volume and up to 0.99 Å in an atom's place. The phonons are those of the result, which can differ from the search's structure too. In S17 57% of the rms force at 100 K isn't harmonic, so its values at that temperature and above are rough. No separate long-range electric term is added to the phonons, so the splitting of longitudinal from transverse optical modes is missing at Γ and rough near it. Values above room temperature assume that the phase survives.
